# The linear electro-optic effect: Na2Li2TiSiF12, polymorph F1

The nominal charges in Na2Li2TiSiF12 are Na +1, Li +1, Ti +4, Si +4 and F -1.

## Ordering F1-2 (P2)

It stands for 53% of the polymorph at 300 K. Its modes are its own, so what follows isn't averaged with other orderings.

The modes are from r²SCAN+rVV10, and the response to a field from r²SCAN, in our DFT code.

A field changes the inverse of ε∞ by r times the field, which is the linear electro-optic effect. In a field too fast for the crystal to change its shape, r has two parts. The electrons' is −4d/n⁴ along a principal axis, from the second-harmonic tensor d that was calculated with the piezoelectricity. In pm/V, with the light's pairs xx, yy, zz, yz, xz and xy as rows and the field along x, y and z as columns, it is:

```
0.000  0.102  0.000
0.000  0.070  0.000
0.000  0.200  0.000
0.005  0.000  0.202
0.000  0.005  0.000
0.101  0.000  0.005
```

The ions' part comes from modes that both carry a dipole p and have a Raman tensor R. A field E moves the mode by p·E/ω², which changes ε∞ by 4πR/V times that. The dipoles and tensors are those calculated for the infrared and Raman spectra. Each mode gives the following to r₄₃, the largest entry of the whole, and to its own largest entry, in pm/V:

| cm⁻¹ | Symmetry | Size of p (e/√amu) | Size of R (Å²/√amu) | To r₄₃ | Its largest |
| --- | --- | --- | --- | --- | --- |
| 72.1 | B | 0.0409 | 0.008 | -0.0140 | 0.0140 |
| 80.4 | B | 0.0355 | 0.051 | 0.0200 | 0.0602 |
| 94.8 | B | 0.0365 | 0.038 | 0.0066 | 0.0360 |
| 103.6 | B | 0.1895 | 0.037 | 0.1602 | 0.1602 |
| 114.1 | B | 0.1195 | 0.021 | -0.0558 | 0.0558 |
| 121.7 | A | 0.0440 | 0.051 | 0.0000 | 0.0392 |
| 122.9 | B | 0.2409 | 0.024 | 0.0145 | 0.0906 |
| 136.2 | A | 0.0812 | 0.052 | 0.0000 | 0.0722 |
| 149.6 | A | 0.0521 | 0.073 | 0.0000 | 0.0649 |
| 167.9 | B | 0.2251 | 0.084 | 0.1452 | 0.1452 |
| 181.4 | A | 0.0198 | 0.108 | 0.0000 | 0.0167 |
| 193.5 | A | 0.2500 | 0.253 | 0.0000 | 0.4195 |
| 210.3 | A | 0.2966 | 0.251 | 0.0000 | 0.6174 |
| 211.7 | B | 0.1217 | 0.094 | -0.0450 | 0.0489 |
| 217.1 | B | 0.0383 | 0.165 | -0.0348 | 0.0348 |
| 230.1 | B | 0.2832 | 0.064 | -0.0767 | 0.0767 |
| 239.7 | B | 0.2326 | 0.136 | 0.0780 | 0.0984 |
| 241.5 | B | 0.1742 | 0.132 | 0.0676 | 0.0891 |
| 252.4 | A | 0.3353 | 0.160 | 0.0000 | 0.3166 |
| 268.2 | B | 0.2929 | 0.334 | 0.3174 | 0.3174 |
| 275.2 | B | 0.5229 | 0.065 | -0.0629 | 0.1106 |
| 276.7 | A | 0.0263 | 0.120 | 0.0000 | 0.0134 |
| 286.7 | A | 0.0402 | 0.396 | 0.0000 | 0.0491 |
| 287.9 | B | 0.1379 | 0.075 | -0.0071 | 0.0253 |
| 291.1 | A | 0.1563 | 0.269 | 0.0000 | 0.1162 |
| 300.3 | B | 0.3414 | 0.165 | 0.1361 | 0.1361 |
| 316.6 | A | 0.3515 | 0.444 | 0.0000 | 0.4901 |
| 317.3 | A | 0.1860 | 0.275 | 0.0000 | 0.1770 |
| 322.5 | B | 0.3624 | 0.343 | -0.1537 | 0.3056 |
| 339.0 | A | 0.3617 | 0.578 | 0.0000 | 0.5238 |
| 349.5 | B | 0.5112 | 0.071 | 0.0030 | 0.0859 |
| 386.6 | A | 0.2924 | 0.324 | 0.0000 | 0.2037 |
| 393.9 | B | 0.3670 | 0.294 | -0.1175 | 0.1413 |
| 400.3 | B | 0.0790 | 0.203 | 0.0245 | 0.0245 |
| 413.6 | A | 0.1915 | 0.195 | 0.0000 | 0.0576 |
| 422.4 | A | 0.1487 | 0.187 | 0.0000 | 0.0488 |
| 464.5 | B | 0.3914 | 0.026 | -0.0005 | 0.0125 |
| 481.0 | A | 0.3087 | 0.240 | 0.0000 | 0.1019 |
| 485.4 | B | 0.1160 | 0.389 | 0.0321 | 0.0447 |
| 486.6 | B | 0.0879 | 0.286 | 0.0060 | 0.0246 |
| 507.2 | A | 0.2741 | 0.251 | 0.0000 | 0.0925 |
| 509.1 | B | 0.3726 | 0.258 | 0.0179 | 0.0865 |
| 521.5 | A | 0.3296 | 0.391 | 0.0000 | 0.1088 |
| 571.1 | B | 0.7940 | 0.060 | 0.0124 | 0.0277 |
| 595.5 | B | 0.8640 | 0.087 | 0.0467 | 0.0467 |
| 609.2 | A | 0.7644 | 0.870 | 0.0000 | 0.4800 |
| 623.5 | A | 0.4574 | 1.679 | 0.0000 | 0.4766 |
| 662.6 | A | 0.0105 | 0.854 | 0.0000 | 0.0051 |
| 720.4 | B | 0.6733 | 0.020 | -0.0018 | 0.0054 |
| 742.1 | B | 0.6776 | 0.108 | 0.0226 | 0.0275 |
| 775.5 | A | 0.4925 | 0.180 | 0.0000 | 0.0494 |

Together with the electrons' part, the tensor at zero strain is:

```
 0.000   0.194   0.000
 0.000   0.032   0.000
 0.000   0.594   0.000
 0.002   0.000   0.744
 0.000  -0.042   0.000
 0.331   0.000   0.102
```

So r₄₃ is 0.202 from the electrons plus 0.541 from the ions, or 0.744 pm/V. The bound on d gives an error of 0.005, an error of 0.0653 Å² in each atom's Raman slopes 0.155, the tests of the frequencies 0.001 and the error of ε∞ 0.000, which is 0.156 in quadrature. A slow field also strains the crystal, which adds a part that isn't included. The light's frequency is taken as zero.

The error bars are numerical, and rounded up. They leave out the functional's own error, which is usually the larger, and all effects of temperature.
